# More states and competing phases in DFT: Ca2Sn5I2O6

DFT here is VASP in r²SCAN+rVV10.

S80, as DFT relaxed it:
Pmmn (origin choice 1); a 11.369, b 13.330, c 3.941, α 90.0, β 90.0, γ 90.0
Ca 4e 0.500 0.647 0.248
Sn 8g 0.345 0.818 0.747
Sn 2b 0.500 0.000 0.952
I 4f 0.833 0.000 0.253
O 4e 0.500 0.731 0.749
O 8g 0.674 0.253 0.250
Ca has 8 I/O at 2.26–3.37 Å; Sn has 4 I/O at 2.12–4.68 Å.

The relaxation of S80 on the coarser k-mesh, printed by the script:
step   energy/eV  volume/Å³  force/(eV/Å)  pressure/GPa  cycles
   1  -508.73968    586.378        0.2272         1.384      15
   2  -508.76175    598.169        0.2295         0.293      16
   3  -508.80821    595.358        0.0378         0.038      12
   4  -508.94195    595.358        0.1216        -0.042      12
   5  -508.91883    607.332        0.1024        -1.048      16
   6  -508.96116    597.197        0.0193          0.01      12

VASP's OSZICAR for S80, on the final 6×2×2 k-mesh:
       N       E                     dE             d eps       ncg     rms          rms(c)
DAV:   1    -0.509069962676E+03   -0.50907E+03   -0.83132E+00 10288   0.327E+01    0.387E+00
DAV:   2    -0.508923184242E+03    0.14678E+00   -0.16368E+00 10752   0.299E+01    0.225E+00
DAV:   3    -0.508949835625E+03   -0.26651E-01   -0.55594E-01 10736   0.734E+00    0.199E+00
DAV:   4    -0.508957349354E+03   -0.75137E-02   -0.96244E-02 10976   0.527E+00    0.129E+00
DAV:   5    -0.508962960164E+03   -0.56108E-02   -0.33495E-02 10808   0.267E+00    0.293E-01
DAV:   6    -0.508962011043E+03    0.94912E-03   -0.95216E-03 11008   0.165E+00    0.107E-01
DAV:   7    -0.508961953882E+03    0.57161E-04   -0.30308E-03 10976   0.498E-01    0.628E-02
DAV:   8    -0.508961713539E+03    0.24034E-03   -0.33314E-04  9016   0.215E-01    0.284E-02
DAV:   9    -0.508961618250E+03    0.95289E-04   -0.69171E-05  7120   0.919E-02    0.131E-02
DAV:  10    -0.508961520770E+03    0.97480E-04   -0.10787E-05  4776   0.792E-02    0.301E-03
DAV:  11    -0.508961513460E+03    0.73092E-05   -0.76449E-06  4600   0.466E-02
   1 F= -.50896151E+03 E0= -.50896151E+03  d E =-.126778E-13

S331, as DFT relaxed it:
P1; a 4.024, b 17.282, c 17.512, α 98.3, β 90.0, γ 90.1
Ca 0.251 0.414 0.504
Ca 0.254 0.251 0.667
Ca 0.752 0.747 0.323
Ca 0.754 0.906 0.502
Ca 0.252 0.920 0.007
Ca 0.749 0.084 0.006
Ca 0.254 0.751 0.164
Ca 0.750 0.251 0.830
Sn 0.751 0.581 0.495
Sn 0.752 0.765 0.668
Sn 0.758 0.902 0.844
Sn 0.248 0.241 0.334
Sn 0.246 0.097 0.167
Sn 0.759 0.088 0.650
Sn 0.248 0.909 0.346
Sn 0.251 0.071 0.492
Sn 0.474 0.953 0.709
Sn 0.480 0.065 0.322
Sn 0.755 0.262 0.174
Sn 0.755 0.406 0.339
Sn 0.246 0.740 0.829
Sn 0.246 0.600 0.664
Sn 0.761 0.586 0.149
Sn 0.751 0.419 0.008
Sn 0.245 0.413 0.846
Sn 0.248 0.579 0.988
Sn 0.516 0.432 0.180
Sn 0.487 0.571 0.820
I 0.270 0.086 0.836
I 0.251 0.758 0.496
I 0.747 0.916 0.161
I 0.761 0.253 0.504
I 0.247 0.586 0.321
I 0.228 0.245 0.996
I 0.753 0.418 0.667
I 0.769 0.751 0.997
O 0.753 0.954 0.954
O 0.251 0.727 0.702
O 0.755 0.046 0.534
O 0.253 0.797 0.290
O 0.253 0.113 0.615
O 0.254 0.949 0.469
O 0.754 0.200 0.702
O 0.754 0.880 0.374
O 0.249 0.365 0.368
O 0.250 0.050 0.054
O 0.751 0.279 0.300
O 0.752 0.640 0.636
O 0.751 0.454 0.455
O 0.250 0.226 0.206
O 0.753 0.547 0.022
O 0.250 0.301 0.797
O 0.253 0.612 0.107
O 0.248 0.451 0.971
O 0.754 0.699 0.193
O 0.750 0.386 0.887
O 0.250 0.862 0.868
O 0.250 0.548 0.551
O 0.752 0.779 0.797
O 0.751 0.140 0.139
Ca has 5 to 8 I/O at 2.23–3.56 Å; Sn has 1 to 4 I/O at 1.99–4.35 Å.

The relaxation of S331 on the coarser k-mesh, printed by the script:
step    energy/eV  volume/Å³  force/(eV/Å)  pressure/GPa  cycles
   1  -1016.93043   1191.178        0.3392         1.296      15
   2  -1016.94465   1212.605        0.4006         0.519      20
   3  -1017.01714   1210.892        0.2583         0.374      25
   4   -1017.0734   1206.532        0.0906         0.087      14
   5  -1017.06873   1202.451        0.1447         0.092      26
   6  -1017.08252   1207.025        0.0729         -0.18      20
   7  -1017.08115    1203.51        0.0506        -0.036      15
   8   -1017.0821    1203.07        0.0436         0.084      19
   9  -1017.08389    1204.88        0.0152         0.006      22

VASP's OSZICAR for S331, on the final 6×2×2 k-mesh:
       N       E                     dE             d eps       ncg     rms          rms(c)
DAV:   1    -0.101668685457E+04   -0.10167E+04   -0.14771E+01 18855   0.265E+01    0.401E+00
DAV:   2    -0.101693385955E+04   -0.24700E+00   -0.26145E+00 21030   0.152E+01    0.302E+00
DAV:   3    -0.101698889325E+04   -0.55034E-01   -0.46505E-01 22065   0.580E+00    0.186E+00
DAV:   4    -0.101700430111E+04   -0.15408E-01   -0.92204E-02 21420   0.354E+00    0.849E-01
DAV:   5    -0.101700747580E+04   -0.31747E-02   -0.37662E-02 21150   0.171E+00    0.279E-01
DAV:   6    -0.101700671788E+04    0.75792E-03   -0.56057E-03 20070   0.945E-01    0.119E-01
DAV:   7    -0.101700656022E+04    0.15766E-03   -0.25182E-03 22035   0.359E-01    0.878E-02
DAV:   8    -0.101700642884E+04    0.13138E-03   -0.35166E-04 20070   0.207E-01    0.582E-02
DAV:   9    -0.101700616234E+04    0.26650E-03   -0.20310E-04 14190   0.121E-01    0.204E-02
DAV:  10    -0.101700623152E+04   -0.69172E-04   -0.28884E-05  9450   0.107E-01    0.108E-02
DAV:  11    -0.101700619754E+04    0.33980E-04   -0.19352E-05  9360   0.653E-02    0.428E-03
DAV:  12    -0.101700620839E+04   -0.10857E-04   -0.10626E-05  8670   0.587E-02
   1 F= -.10170062E+04 E0= -.10170062E+04  d E =-.796572E-32

S8, as DFT relaxed it:
P-1; a 9.388, b 11.734, c 12.908, α 99.6, β 92.0, γ 102.3
Ca 2i 0.839 0.391 0.504
Ca 2i 0.700 0.216 0.258
Ca 2i 0.773 0.272 0.751
Ca 2i 0.336 0.915 0.035
Sn 2i 0.342 0.058 0.287
Sn 2i 0.434 0.242 0.082
Sn 2i 0.138 0.431 0.684
Sn 2i 0.539 0.773 0.478
Sn 2i 0.286 0.921 0.522
Sn 2i 0.397 0.111 0.799
Sn 2i 0.077 0.392 0.260
Sn 2i 0.085 0.229 0.433
Sn 2i 0.067 0.279 0.977
Sn 2i 0.800 0.408 0.041
I 2i 0.516 0.405 0.370
I 2i 0.507 0.378 0.842
I 2i 0.012 0.127 0.650
I 2i 0.941 0.089 0.126
O 2i 0.906 0.428 0.689
O 2i 0.910 0.598 0.483
O 2i 0.855 0.197 0.408
O 2i 0.463 0.112 0.167
O 2i 0.666 0.265 0.089
O 2i 0.867 0.389 0.311
O 2i 0.538 0.123 0.388
O 2i 0.857 0.278 0.923
O 2i 0.617 0.105 0.783
O 2i 0.673 0.234 0.576
O 2i 0.423 0.098 0.955
O 2i 0.990 0.609 0.895
Ca has 6 or 7 I/O at 2.26–3.49 Å; Sn has 3 I/O at 2.05–3.27 Å.

The relaxation of S8 on the coarser k-mesh, printed by the script:
step    energy/eV  volume/Å³  force/(eV/Å)  pressure/GPa  cycles
   1  -1017.42366   1354.146           0.3          0.76      14
   2  -1017.42538   1377.292        0.3329         0.214      15
   3  -1017.51113   1373.577        0.1136         0.043      15
   4  -1017.50167   1376.499         0.164        -0.277      18
   5  -1017.53255   1379.657        0.0981        -0.059      18
   6  -1017.52878    1388.96        0.0714        -0.169      21
   7  -1017.53673   1389.648        0.0497         0.181      16
   8  -1017.48595   1405.181        0.1595        -0.158      13
   9  -1017.52604   1398.603        0.0356        -0.202      13
  10  -1017.50205   1398.603        0.0967         -0.24      15
  11  -1017.52358     1376.1        0.1095         -0.01      13
  12  -1017.55675   1366.284        0.0444         0.091      12
  13  -1017.56635    1365.71        0.0378         0.021      14

VASP's OSZICAR for S8, on the final 3×2×2 k-mesh:
       N       E                     dE             d eps       ncg     rms          rms(c)
DAV:   1    -0.101725503467E+04   -0.10173E+04   -0.16207E+01  9600   0.356E+01    0.401E+00
DAV:   2    -0.101747848910E+04   -0.22345E+00   -0.25393E+00 11040   0.129E+01    0.323E+00
DAV:   3    -0.101752896243E+04   -0.50473E-01   -0.34362E-01 11040   0.422E+00    0.247E+00
DAV:   4    -0.101756170909E+04   -0.32747E-01   -0.13533E-01 11040   0.376E+00    0.848E-01
DAV:   5    -0.101756845822E+04   -0.67491E-02   -0.52758E-02 11040   0.156E+00    0.240E-01
DAV:   6    -0.101756810296E+04    0.35526E-03   -0.73367E-03 10395   0.120E+00    0.131E-01
DAV:   7    -0.101756815676E+04   -0.53798E-04   -0.13645E-03 11010   0.342E-01    0.837E-02
DAV:   8    -0.101756769537E+04    0.46140E-03   -0.50619E-04  8445   0.201E-01    0.289E-02
DAV:   9    -0.101756748260E+04    0.21277E-03   -0.18394E-04  7560   0.166E-01    0.170E-02
DAV:  10    -0.101756745175E+04    0.30844E-04   -0.11580E-04  6555   0.108E-01    0.127E-02
DAV:  11    -0.101756743791E+04    0.13840E-04   -0.14821E-05  4650   0.457E-02
   1 F= -.10175674E+04 E0= -.10175674E+04  d E =-.783321E-28

S9, as DFT relaxed it:
P-1; a 9.871, b 10.843, c 13.623, α 75.2, β 81.2, γ 74.2
Ca 2i 0.971 0.978 0.142
Ca 2i 0.272 0.743 0.234
Ca 2i 0.760 0.252 0.254
Ca 2i 0.463 0.478 0.636
Sn 2i 0.162 0.653 0.502
Sn 2i 0.253 0.393 0.412
Sn 2i 0.928 0.288 0.983
Sn 2i 0.661 0.617 0.079
Sn 2i 0.895 0.975 0.641
Sn 2i 0.580 0.211 0.522
Sn 2i 0.832 0.895 0.425
Sn 2i 0.333 0.848 0.986
Sn 2i 0.255 0.104 0.096
Sn 2i 0.416 0.458 0.147
I 2i 0.049 0.313 0.708
I 2i 0.469 0.161 0.303
I 2i 0.055 0.332 0.202
I 2i 0.576 0.815 0.216
O 2i 0.796 0.188 0.104
O 2i 0.913 0.887 0.985
O 2i 0.176 0.971 0.219
O 2i 0.330 0.696 0.396
O 2i 0.338 0.513 0.284
O 2i 0.159 0.816 0.091
O 2i 0.047 0.846 0.454
O 2i 0.615 0.460 0.190
O 2i 0.708 0.318 0.403
O 2i 0.901 0.042 0.314
O 2i 0.420 0.389 0.493
O 2i 0.564 0.337 0.924
Ca has 6 or 7 I/O at 2.25–3.38 Å; Sn has 3 or 4 I/O at 2.07–3.33 Å.

The relaxation of S9 on the coarser k-mesh, printed by the script:
step    energy/eV  volume/Å³  force/(eV/Å)  pressure/GPa  cycles
   1  -1017.51362   1332.678        0.3316          0.72      15
   2  -1017.51102   1351.823         0.371          0.48      21
   3  -1017.58948   1343.472        0.1278          0.15      14
   4  -1017.59138   1346.502        0.1067        -0.013      14
   5  -1017.60252   1350.626        0.0518        -0.093      18
   6  -1017.59969   1352.293        0.0606         0.008      19
   7  -1017.60568    1351.14        0.0252         -0.02      15

VASP's OSZICAR for S9, on the final 3×3×2 k-mesh:
       N       E                     dE             d eps       ncg     rms          rms(c)
DAV:   1    -0.101737436270E+04   -0.10174E+04   -0.17375E+01 12405   0.394E+01    0.461E+00
DAV:   2    -0.101748361920E+04   -0.10926E+00   -0.18604E+00 13770   0.147E+01    0.315E+00
DAV:   3    -0.101753900844E+04   -0.55389E-01   -0.41022E-01 13800   0.459E+00    0.228E+00
DAV:   4    -0.101756689766E+04   -0.27889E-01   -0.11718E-01 13785   0.382E+00    0.970E-01
DAV:   5    -0.101757236080E+04   -0.54631E-02   -0.54749E-02 13740   0.187E+00    0.254E-01
DAV:   6    -0.101757212370E+04    0.23710E-03   -0.10932E-02 13035   0.142E+00    0.122E-01
DAV:   7    -0.101757202969E+04    0.94014E-04   -0.24143E-03 13770   0.461E-01    0.967E-02
DAV:   8    -0.101757172581E+04    0.30388E-03   -0.40109E-04 12015   0.190E-01    0.410E-02
DAV:   9    -0.101757130185E+04    0.42396E-03   -0.16121E-04  8670   0.151E-01    0.195E-02
DAV:  10    -0.101757129706E+04    0.47877E-05   -0.10142E-04  7950   0.962E-02
   1 F= -.10175713E+04 E0= -.10175713E+04  d E =-.405195E-26

S12, as DFT relaxed it:
P-1; a 9.360, b 12.171, c 12.582, α 79.2, β 89.7, γ 76.9
Ca 2i 0.160 0.388 0.502
Ca 2i 0.257 0.231 0.757
Ca 2i 0.239 0.259 0.262
Ca 2i 0.668 0.918 0.951
Sn 2i 0.606 0.060 0.688
Sn 2i 0.591 0.221 0.926
Sn 2i 0.862 0.422 0.324
Sn 2i 0.435 0.786 0.540
Sn 2i 0.740 0.919 0.453
Sn 2i 0.622 0.101 0.205
Sn 2i 0.909 0.418 0.751
Sn 2i 0.887 0.255 0.592
Sn 2i 0.936 0.293 0.039
Sn 2i 0.226 0.396 0.964
I 2i 0.481 0.376 0.622
I 2i 0.452 0.410 0.175
I 2i 0.017 0.104 0.341
I 2i 0.036 0.109 0.886
O 2i 0.096 0.412 0.315
O 2i 0.101 0.589 0.508
O 2i 0.115 0.214 0.597
O 2i 0.633 0.097 0.833
O 2i 0.355 0.248 0.915
O 2i 0.124 0.406 0.693
O 2i 0.377 0.074 0.700
O 2i 0.154 0.277 0.084
O 2i 0.396 0.103 0.229
O 2i 0.345 0.214 0.450
O 2i 0.584 0.076 0.051
O 2i 0.006 0.597 0.095
Ca has 6 or 7 I/O at 2.22–3.37 Å; Sn has 2 or 3 I/O at 1.99–3.21 Å.

The relaxation of S12 on the coarser k-mesh, printed by the script:
step    energy/eV  volume/Å³  force/(eV/Å)  pressure/GPa  cycles
   1   -1017.6899   1359.857        0.3914         0.721      15
   2  -1017.68907   1380.165        0.3799          0.54      19
   3  -1017.77173    1368.63        0.0601        -0.007      14
   4  -1017.77546   1367.322        0.0442         -0.05      18
   5  -1017.77799   1365.238        0.0131        -0.066      14
   6  -1017.73529   1343.965         0.105         0.278      12
   7   -1017.7771   1361.064        0.0106         0.106      17
   8  -1017.77877   1363.504        0.0067         0.242      17
   9  -1017.77806    1365.05         0.013        -0.011      19
  10  -1017.63346    1365.05        0.1118         0.008      13
  11  -1017.62345    1386.77         0.115        -0.227      15
  12  -1017.64876   1367.505        0.0605        -0.038      12
  13  -1017.65218   1370.359        0.0286        -0.009      18

VASP's OSZICAR for S12, on the final 3×2×2 k-mesh:
       N       E                     dE             d eps       ncg     rms          rms(c)
DAV:   1    -0.101750308231E+04   -0.10175E+04   -0.16724E+01 10005   0.280E+01    0.452E+00
DAV:   2    -0.101758567798E+04   -0.82596E-01   -0.21014E+00 10665   0.137E+01    0.312E+00
DAV:   3    -0.101761912378E+04   -0.33446E-01   -0.53793E-01 11040   0.510E+00    0.248E+00
DAV:   4    -0.101764338505E+04   -0.24261E-01   -0.11042E-01 10920   0.413E+00    0.157E+00
DAV:   5    -0.101765218806E+04   -0.88030E-02   -0.56746E-02 11040   0.209E+00    0.202E-01
DAV:   6    -0.101765337781E+04   -0.11897E-02   -0.17726E-02 10620   0.804E-01    0.142E-01
DAV:   7    -0.101765333168E+04    0.46135E-04   -0.15035E-03 11040   0.360E-01    0.123E-01
DAV:   8    -0.101765281660E+04    0.51508E-03   -0.41972E-04  7860   0.231E-01    0.606E-02
DAV:   9    -0.101765229782E+04    0.51878E-03   -0.57029E-04  8520   0.238E-01    0.266E-02
DAV:  10    -0.101765218873E+04    0.10909E-03   -0.24644E-04  6855   0.112E-01    0.210E-02
DAV:  11    -0.101765220372E+04   -0.14990E-04   -0.18778E-05  4515   0.705E-02
   1 F= -.10176522E+04 E0= -.10176522E+04  d E =-.920222E-11

S13, as DFT relaxed it:
P1; a 9.486, b 10.180, c 15.464, α 85.0, β 80.1, γ 71.5
Ca 0.585 0.643 0.464
Ca 0.745 0.507 0.246
Ca 0.916 0.376 0.019
Ca 0.016 0.999 0.010
Ca 0.102 0.635 0.986
Ca 0.234 0.493 0.756
Ca 0.397 0.380 0.519
Ca 0.504 0.000 0.507
Sn 0.968 0.760 0.194
Sn 0.178 0.376 0.150
Sn 0.721 0.796 0.058
Sn 0.622 0.168 0.108
Sn 0.935 0.167 0.227
Sn 0.777 0.232 0.450
Sn 0.881 0.834 0.393
Sn 0.535 0.243 0.316
Sn 0.559 0.852 0.276
Sn 0.314 0.629 0.349
Sn 0.483 0.708 0.678
Sn 0.657 0.394 0.651
Sn 0.213 0.789 0.559
Sn 0.122 0.152 0.620
Sn 0.453 0.158 0.721
Sn 0.293 0.209 0.948
Sn 0.402 0.824 0.898
Sn 0.041 0.238 0.816
Sn 0.111 0.844 0.787
Sn 0.840 0.635 0.855
I 0.543 0.484 0.112
I 0.262 0.907 0.130
I 0.235 0.114 0.402
I 0.950 0.522 0.383
I 0.042 0.469 0.615
I 0.770 0.856 0.609
I 0.750 0.113 0.900
I 0.466 0.504 0.877
O 0.925 0.830 0.068
O 0.162 0.387 0.013
O 0.531 0.660 0.325
O 0.102 0.586 0.137
O 0.339 0.620 0.485
O 0.957 0.355 0.170
O 0.398 0.420 0.368
O 0.755 0.720 0.193
O 0.840 0.160 0.113
O 0.578 0.182 0.446
O 0.738 0.301 0.316
O 0.659 0.846 0.393
O 0.429 0.814 0.561
O 0.639 0.414 0.515
O 0.056 0.662 0.838
O 0.377 0.854 0.766
O 0.854 0.619 0.993
O 0.449 0.360 0.666
O 0.931 0.424 0.866
O 0.265 0.689 0.684
O 0.341 0.149 0.616
O 0.085 0.176 0.943
O 0.259 0.270 0.811
O 0.178 0.832 0.914
Ca has 6 or 7 I/O at 2.21–3.46 Å; Sn has 2 to 4 I/O at 1.99–3.34 Å.

The relaxation of S13 on the coarser k-mesh, printed by the script:
step    energy/eV  volume/Å³  force/(eV/Å)  pressure/GPa  cycles
   1   -1017.5643   1388.042        0.3276          0.72      17
   2  -1017.56186   1410.899        0.3359         0.524      68
   3  -1017.62072    1402.24         0.159        -0.035      14
   4  -1017.62391   1398.533        0.0931        -0.124      21
   5  -1017.62877    1393.78        0.0319         0.024      20

VASP's OSZICAR for S13, on the final 3×3×2 k-mesh:
       N       E                     dE             d eps       ncg     rms          rms(c)
DAV:   1    -0.101744991283E+04   -0.10174E+04   -0.16282E+01 12300   0.279E+01    0.449E+00
DAV:   2    -0.101755086203E+04   -0.10095E+00   -0.19460E+00 13275   0.127E+01    0.316E+00
DAV:   3    -0.101758403567E+04   -0.33174E-01   -0.43431E-01 13800   0.458E+00    0.255E+00
DAV:   4    -0.101761516363E+04   -0.31128E-01   -0.87187E-02 13800   0.391E+00    0.144E+00
DAV:   5    -0.101762025179E+04   -0.50882E-02   -0.53640E-02 13800   0.203E+00    0.223E-01
DAV:   6    -0.101762096290E+04   -0.71111E-03   -0.22672E-02 13575   0.932E-01    0.144E-01
DAV:   7    -0.101762104467E+04   -0.81765E-04   -0.19934E-03 13800   0.348E-01    0.151E-01
DAV:   8    -0.101762086658E+04    0.17809E-03   -0.15242E-04  7710   0.204E-01    0.108E-01
DAV:   9    -0.101762020805E+04    0.65853E-03   -0.90569E-04 10050   0.475E-01    0.505E-02
DAV:  10    -0.101762011876E+04    0.89289E-04   -0.64902E-04 12615   0.145E-01    0.593E-02
DAV:  11    -0.101762010879E+04    0.99719E-05   -0.14922E-05  5700   0.598E-02
   1 F= -.10176201E+04 E0= -.10176201E+04  d E =-.248032E-39

S14, as DFT relaxed it:
P1; a 9.873, b 11.018, c 13.459, α 74.1, β 84.7, γ 75.0
Ca 0.977 0.977 0.137
Ca 0.237 0.742 0.292
Ca 0.028 0.028 0.866
Ca 0.759 0.249 0.235
Ca 0.424 0.507 0.619
Ca 0.735 0.245 0.739
Ca 0.598 0.504 0.373
Ca 0.241 0.765 0.763
Sn 0.102 0.682 0.552
Sn 0.286 0.419 0.423
Sn 0.928 0.288 0.973
Sn 0.677 0.617 0.083
Sn 0.891 0.969 0.652
Sn 0.606 0.185 0.503
Sn 0.843 0.886 0.405
Sn 0.340 0.849 0.011
Sn 0.096 0.036 0.355
Sn 0.259 0.102 0.094
Sn 0.664 0.156 0.000
Sn 0.753 0.889 0.921
Sn 0.408 0.819 0.499
Sn 0.178 0.124 0.576
Sn 0.411 0.484 0.151
Sn 0.086 0.712 0.033
Sn 0.332 0.401 0.925
Sn 0.899 0.287 0.479
Sn 0.599 0.526 0.841
Sn 0.741 0.585 0.581
I 0.044 0.324 0.702
I 0.479 0.161 0.281
I 0.051 0.332 0.199
I 0.938 0.677 0.284
I 0.550 0.802 0.229
I 0.953 0.670 0.820
I 0.518 0.861 0.690
I 0.427 0.208 0.775
O 0.806 0.183 0.090
O 0.924 0.889 0.002
O 0.180 0.981 0.224
O 0.259 0.587 0.470
O 0.085 0.110 0.007
O 0.369 0.533 0.291
O 0.187 0.796 0.120
O 0.071 0.839 0.417
O 0.624 0.461 0.188
O 0.739 0.283 0.393
O 0.791 0.176 0.595
O 0.899 0.040 0.298
O 0.274 0.726 0.605
O 0.482 0.372 0.497
O 0.638 0.464 0.703
O 0.827 0.197 0.892
O 0.544 0.643 0.507
O 0.826 0.010 0.792
O 0.779 0.459 0.489
O 0.551 0.349 0.944
O 0.090 0.990 0.686
O 0.201 0.827 0.912
O 0.465 0.660 0.046
O 0.382 0.555 0.813
Ca has 6 or 7 I/O at 2.20–3.45 Å; Sn has 2 to 4 I/O at 1.98–3.38 Å.

The relaxation of S14 on the coarser k-mesh, printed by the script:
step    energy/eV  volume/Å³  force/(eV/Å)  pressure/GPa  cycles
   1  -1017.46526   1355.384        0.3541         0.723      15
   2  -1017.45321   1376.213        0.5476         0.567      19
   3  -1017.52849   1368.123         0.051        -0.067      14
   4  -1017.52097   1352.903        0.0921         0.058      13
   5   -1017.5326   1359.644         0.016         0.026      19

VASP's OSZICAR for S14, on the final 3×3×2 k-mesh:
       N       E                     dE             d eps       ncg     rms          rms(c)
DAV:   1    -0.101762476447E+04   -0.10176E+04   -0.20778E+01 12450   0.588E+01    0.600E+00
DAV:   2    -0.101742968338E+04    0.19508E+00   -0.24626E+00 13695   0.223E+01    0.341E+00
DAV:   3    -0.101750700997E+04   -0.77327E-01   -0.10070E+00 13800   0.715E+00    0.256E+00
DAV:   4    -0.101752094536E+04   -0.13935E-01   -0.18921E-01 13740   0.463E+00    0.161E+00
DAV:   5    -0.101752916720E+04   -0.82218E-02   -0.82769E-02 13560   0.431E+00    0.645E-01
DAV:   6    -0.101752781615E+04    0.13510E-02   -0.42859E-02 13635   0.142E+00    0.291E-01
DAV:   7    -0.101752807551E+04   -0.25936E-03   -0.97278E-03 13800   0.677E-01    0.295E-01
DAV:   8    -0.101752804461E+04    0.30902E-04   -0.89887E-04 11355   0.524E-01    0.167E-01
DAV:   9    -0.101752762797E+04    0.41664E-03   -0.12595E-03 11955   0.710E-01    0.123E-01
DAV:  10    -0.101752731711E+04    0.31085E-03   -0.64353E-04 11730   0.271E-01    0.444E-02
DAV:  11    -0.101752724315E+04    0.73964E-04   -0.99337E-05  6960   0.853E-02    0.295E-02
DAV:  12    -0.101752710557E+04    0.13758E-03   -0.21696E-05  5340   0.661E-02    0.888E-03
DAV:  13    -0.101752707249E+04    0.33075E-04   -0.19637E-05  5250   0.752E-02    0.972E-03
DAV:  14    -0.101752707658E+04   -0.40838E-05   -0.19768E-05  5250   0.551E-02
   1 F= -.10175271E+04 E0= -.10175271E+04  d E =-.471624E-18

S16, as DFT relaxed it:
P1; a 10.073, b 11.507, c 11.978, α 77.4, β 85.1, γ 72.0
Ca 0.991 0.357 0.481
Ca 0.505 0.194 0.997
Ca 0.741 0.123 0.223
Ca 0.264 0.933 0.724
Ca 0.491 0.857 0.978
Ca 0.001 0.682 0.490
Ca 0.245 0.624 0.723
Ca 0.767 0.432 0.239
Sn 0.888 0.539 0.746
Sn 0.558 0.067 0.758
Sn 0.194 0.309 0.750
Sn 0.323 0.487 0.490
Sn 0.210 0.095 0.978
Sn 0.629 0.299 0.476
Sn 0.350 0.798 0.485
Sn 0.992 0.011 0.505
Sn 0.077 0.224 0.247
Sn 0.922 0.843 0.743
Sn 0.389 0.031 0.249
Sn 0.065 0.561 0.254
Sn 0.693 0.806 0.252
Sn 0.824 0.979 0.991
Sn 0.704 0.594 0.481
Sn 0.142 0.795 0.979
Sn 0.878 0.280 0.984
Sn 0.597 0.498 0.985
Sn 0.577 0.727 0.743
Sn 0.422 0.342 0.228
I 0.312 0.179 0.530
I 0.178 0.438 0.960
I 0.072 0.907 0.274
I 0.943 0.151 0.714
I 0.816 0.675 0.026
I 0.681 0.927 0.466
I 0.584 0.406 0.765
I 0.451 0.641 0.200
O 0.497 0.906 0.778
O 0.749 0.424 0.432
O 0.275 0.441 0.661
O 0.355 0.159 0.844
O 0.630 0.006 0.929
O 0.885 0.529 0.576
O 0.236 0.667 0.522
O 0.501 0.157 0.198
O 0.984 0.181 0.406
O 0.193 0.934 0.548
O 0.397 0.748 0.666
O 0.622 0.305 0.301
O 0.997 0.404 0.280
O 0.251 0.927 0.928
O 0.774 0.937 0.161
O 0.855 0.655 0.340
O 0.131 0.505 0.427
O 0.384 0.027 0.076
O 0.754 0.161 0.021
O 0.992 0.676 0.687
O 0.488 0.673 0.902
O 0.489 0.380 0.061
O 0.891 0.257 0.163
O 0.122 0.802 0.804
Ca has 6 to 8 I/O at 2.29–3.60 Å; Sn has 2 to 4 I/O at 2.00–3.20 Å.

The relaxation of S16 on the coarser k-mesh, printed by the script:
step    energy/eV  volume/Å³  force/(eV/Å)  pressure/GPa  cycles
   1  -1017.47868   1270.356        0.2608         0.813      14
   2  -1017.48147    1295.92        0.2606          0.15      18
   3  -1017.54018   1288.335        0.1271        -0.106      14
   4  -1017.54116   1279.533        0.1325         0.069      14
   5  -1017.56212   1285.731        0.0568        -0.015      17
   6  -1017.56442   1286.543        0.0372         0.109      16
   7  -1017.56435   1288.389        0.0163        -0.078      19

VASP's OSZICAR for S16, on the final 3×2×2 k-mesh:
       N       E                     dE             d eps       ncg     rms          rms(c)
DAV:   1    -0.101740105919E+04   -0.10174E+04   -0.16495E+01  9990   0.335E+01    0.440E+00
DAV:   2    -0.101747514364E+04   -0.74084E-01   -0.22200E+00 10575   0.159E+01    0.307E+00
DAV:   3    -0.101750431757E+04   -0.29174E-01   -0.54367E-01 11040   0.563E+00    0.241E+00
DAV:   4    -0.101752937697E+04   -0.25059E-01   -0.11199E-01 10980   0.414E+00    0.149E+00
DAV:   5    -0.101753696532E+04   -0.75883E-02   -0.55114E-02 10980   0.244E+00    0.283E-01
DAV:   6    -0.101753781474E+04   -0.84943E-03   -0.16285E-02 10035   0.120E+00    0.156E-01
DAV:   7    -0.101753771216E+04    0.10258E-03   -0.22153E-03 10950   0.347E-01    0.109E-01
DAV:   8    -0.101753719316E+04    0.51900E-03   -0.52802E-04  8190   0.203E-01    0.541E-02
DAV:   9    -0.101753664007E+04    0.55309E-03   -0.35157E-04  8205   0.183E-01    0.174E-02
DAV:  10    -0.101753648501E+04    0.15506E-03   -0.21275E-04  6540   0.104E-01    0.154E-02
DAV:  11    -0.101753651018E+04   -0.25171E-04   -0.14000E-05  4560   0.629E-02    0.114E-02
DAV:  12    -0.101753649123E+04    0.18956E-04   -0.94099E-06  4335   0.610E-02    0.527E-03
DAV:  13    -0.101753643396E+04    0.57269E-04   -0.13934E-05  4200   0.566E-02    0.319E-03
DAV:  14    -0.101753643664E+04   -0.26779E-05   -0.10234E-05  4200   0.490E-02
   1 F= -.10175364E+04 E0= -.10175364E+04  d E =-.201040E-28
